# A search for the first reaction for F1-1: Na4Tl2Zn12Ag3Hg3Au36

Its self-consistent runs, the preliminary ones and those for corrections included. Energies and band edges depend on the program, functional, cutoff and k-points. VASP's pressures are less well converged than its energies
| Program | Functional | Cutoff (eV) | Cell | Å³/atom | k-points | Energy (eV) | Pressure (GPa) | Largest force (eV/Å) |
| --- | --- | --- | --- | --- | --- | --- | --- | --- |
| VASP | r2scan+rvv10 (spin) | 500 | Zn1Au1 | 15.577 | 14 | −58.32017 |  | 0.0000 |
| VASP | r2scan+rvv10 | 600 | Zn1Au1 | 15.433 | 35 | −58.35325 | 0.051 | 0.0000 |
| VASP | r2scan+rvv10 (spin) | 500 | Zn1Au1 | 15.433 | 60 | −58.35395 |  | 0.0000 |
| VASP | r2scan+rvv10 | 500 | Zn1Au1 | 15.433 | 60 | −58.35395 |  | 0.0000 |
| VASP | r2scan+rvv10 | 600 | Zn1Au1 | 15.433 | 140 | −58.36257 | −0.174 | 0.0000 |
| VASP | r2scan+rvv10 (spin) | 500 | Zn4Au12 | 16.820 | 8 | −629.19982 |  | 0.0458 |
| VASP | r2scan+rvv10 | 600 | Zn4Au12 | 16.355 | 12 | −629.49944 | −0.130 | 0.0105 |
| VASP | r2scan+rvv10 (spin) | 500 | Zn4Au12 | 16.355 | 27 | −629.42991 |  | 0.0326 |
| VASP | r2scan+rvv10 | 500 | Zn4Au12 | 16.355 | 27 | −629.42991 |  | 0.0357 |
| VASP | r2scan+rvv10 | 600 | Zn4Au12 | 16.355 | 42 | −629.50328 | 0.212 | 0.0704 |
| VASP | r2scan+rvv10 (spin) | 500 | Tl1Hg3 | 27.363 | 8 | −198.65180 |  | 0.0000 |
| VASP | r2scan+rvv10 | 600 | Tl1Hg3 | 26.381 | 10 | −198.79467 | 0.054 | 0.0000 |
| VASP | r2scan+rvv10 (spin) | 500 | Tl1Hg3 | 26.381 | 19 | −198.78901 |  | 0.0000 |
| VASP | r2scan+rvv10 | 500 | Tl1Hg3 | 26.381 | 19 | −198.78901 |  | 0.0000 |
| VASP | r2scan+rvv10 | 600 | Tl1Hg3 | 26.381 | 56 | −198.81708 | −0.273 | 0.0000 |
| VASP | r2scan+rvv10 (spin) | 500 | Au2Zn1Ag1 | 16.673 | 16 | −126.71312 |  | 0.0466 |
| VASP | r2scan+rvv10 | 600 | Au2Zn1Ag1 | 16.256 | 18 | −126.76081 | −0.077 | 0.0013 |
| VASP | r2scan+rvv10 (spin) | 500 | Au2Zn1Ag1 | 16.256 | 50 | −126.73096 |  | 0.0316 |
| VASP | r2scan+rvv10 | 500 | Au2Zn1Ag1 | 16.256 | 50 | −126.73096 |  | 0.0259 |
| VASP | r2scan+rvv10 | 600 | Au2Zn1Ag1 | 16.256 | 165 | −126.76214 | −0.031 | 0.0093 |
| VASP | r2scan+rvv10 (spin) | 500 | Au8Hg1Na3 | 20.239 | 5 | −457.23284 |  | 0.1447 |
| VASP | r2scan+rvv10 | 600 | Au8Hg1Na3 | 19.809 | 8 | −457.14643 | 0.013 | 0.0211 |
| VASP | r2scan+rvv10 (spin) | 500 | Au8Hg1Na3 | 19.809 | 16 | −457.27569 |  | 0.1457 |
| VASP | r2scan+rvv10 | 500 | Au8Hg1Na3 | 19.809 | 16 | −457.27568 |  | 0.1450 |
| VASP | r2scan+rvv10 | 600 | Au8Hg1Na3 | 19.809 | 28 | −457.25711 | −0.215 | 0.1474 |
| VASP | r2scan+rvv10 (spin) | 500 | Na3Tl1Au8 | 20.520 | 5 | −460.97585 |  | 0.1210 |
| VASP | r2scan+rvv10 | 600 | Na3Tl1Au8 | 20.190 | 8 | −460.97087 | −0.014 | 0.0070 |
| VASP | r2scan+rvv10 (spin) | 500 | Na3Tl1Au8 | 20.190 | 16 | −461.01485 |  | 0.2136 |
| VASP | r2scan+rvv10 | 500 | Na3Tl1Au8 | 20.190 | 16 | −461.01484 |  | 0.2131 |
| VASP | r2scan+rvv10 | 600 | Na3Tl1Au8 | 20.190 | 28 | −460.99208 | −0.276 | 0.2528 |
| VASP | r2scan+rvv10 | 600 | Na3Tl1Au8 | 20.055 | 28 | −461.06790 | 0.045 | 0.0168 |
| VASP | r2scan+rvv10 (spin) | 500 | Na2Au4 | 20.309 | 8 | −206.28670 |  | 0.0000 |
| VASP | r2scan+rvv10 | 600 | Na2Au4 | 19.809 | 8 | −206.32498 | 0.049 | 0.0000 |
| VASP | r2scan+rvv10 (spin) | 500 | Na2Au4 | 19.809 | 16 | −206.42751 |  | 0.0000 |
| VASP | r2scan+rvv10 | 500 | Na2Au4 | 19.809 | 16 | −206.42750 |  | 0.0000 |
| VASP | r2scan+rvv10 | 600 | Na2Au4 | 19.809 | 20 | −206.40251 | −0.011 | 0.0000 |
| VASP | r2scan+rvv10 (spin) | 500 | Au2Tl2 | 24.145 | 20 | −204.35172 |  | 0.1104 |
| VASP | r2scan+rvv10 | 600 | Au2Tl2 | 23.017 | 28 | −204.34654 | 0.014 | 0.0062 |
| VASP | r2scan+rvv10 (spin) | 500 | Au2Tl2 | 23.017 | 84 | −204.21382 |  | 0.1192 |
| VASP | r2scan+rvv10 | 500 | Au2Tl2 | 23.017 | 84 | −204.21381 |  | 0.1165 |
| VASP | r2scan+rvv10 | 600 | Au2Tl2 | 23.017 | 342 | −204.23861 | 0.277 | 0.0859 |
| VASP | r2scan+rvv10 | 600 | C1O2 | 650.000 | 1 | −25.19197 | −0.000 | 0.0064 |
| VASP | r2scan+rvv10 | 600 | C1O2 | 650.000 | 1 | −25.19195 | −0.000 | 0.0064 |
| VASP | r2scan+rvv10 (spin) | 500 | C4O8 | 17.268 | 4 | −101.83379 |  | 0.3835 |
| VASP | r2scan+rvv10 | 600 | C4O8 | 13.412 | 4 | −102.13508 | −0.073 | 0.0234 |
| VASP | r2scan+rvv10 | 600 | C4O8 | 13.446 | 4 | −102.13466 | −0.009 | 0.0006 |
| VASP | r2scan+rvv10 | 600 | C4O8 | 13.446 | 15 | −102.13500 | −0.185 | 0.0004 |
| VASP | r2scan+rvv10 (spin) | 500 | C4O8 | 14.733 | 6 | −102.00402 |  | 0.3249 |
| VASP | r2scan+rvv10 | 600 | C4O8 | 13.441 | 4 | −102.13432 | −0.039 | 0.0099 |
| VASP | r2scan+rvv10 | 600 | C4O8 | 13.441 | 15 | −102.13514 | −0.208 | 0.0097 |
| VASP | r2scan+rvv10 (spin) | 500 | C2O4 | 14.759 | 18 | −50.96311 |  | 0.3321 |
| VASP | r2scan+rvv10 | 600 | C2O4 | 13.429 | 15 | −51.01568 | −0.078 | 0.0307 |
| VASP | r2scan+rvv10 | 600 | C2O4 | 13.429 | 60 | −51.01582 | −0.233 | 0.0301 |
| VASP | r2scan+rvv10 (spin) | 500 | Ag1Au1 | 17.604 | 24 | −68.32530 |  | 0.0000 |
| VASP | r2scan+rvv10 | 600 | Ag1Au1 | 17.096 | 60 | −68.33997 | −0.061 | 0.0000 |
| VASP | r2scan+rvv10 (spin) | 500 | Ag1Au1 | 17.096 | 120 | −68.32110 |  | 0.0000 |
| VASP | r2scan+rvv10 | 500 | Ag1Au1 | 17.096 | 120 | −68.32110 |  | 0.0000 |
| VASP | r2scan+rvv10 | 600 | Ag1Au1 | 17.096 | 275 | −68.34628 | −0.111 | 0.0000 |
| VASP | r2scan+rvv10 (spin) | 500 | Au2Tl6 | 27.401 | 11 | −414.38655 |  | 0.1940 |
| VASP | r2scan+rvv10 | 600 | Au2Tl6 | 26.396 | 15 | −414.83175 | −0.023 | 0.0094 |
| VASP | r2scan+rvv10 | 600 | Au2Tl6 | 26.396 | 52 | −414.67992 | 0.277 | 0.0635 |
| VASP | r2scan+rvv10 | 600 | Au2Tl6 | 26.418 | 52 | −414.74492 | −0.029 | 0.0060 |
| VASP | r2scan+rvv10 (spin) | 500 | Na4C2O6 | 11.237 | 13 | −90.43415 |  | 0.2611 |
| VASP | r2scan+rvv10 | 600 | Na4C2O6 | 10.915 | 9 | −90.47378 | −0.027 | 0.0217 |
| VASP | r2scan+rvv10 | 600 | Na4C2O6 | 10.915 | 55 | −90.47395 | −0.055 | 0.0211 |
| VASP | r2scan+rvv10 (spin) | 500 | Ag4Au6 | 17.627 | 8 | −371.96449 |  | 0.0350 |
| VASP | r2scan+rvv10 | 600 | Ag4Au6 | 17.082 | 12 | −372.35796 | 0.161 | 0.0030 |
| VASP | r2scan+rvv10 (spin) | 500 | Ag4Au6 | 17.082 | 28 | −372.26657 |  | 0.0187 |
| VASP | r2scan+rvv10 | 500 | Ag4Au6 | 17.082 | 28 | −372.26657 |  | 0.0211 |
| VASP | r2scan+rvv10 | 600 | Ag4Au6 | 17.082 | 44 | −372.32102 | 0.357 | 0.0327 |
| VASP | r2scan+rvv10 (spin) | 500 | Tl4Au2 | 25.688 | 9 | −309.18381 |  | 0.2165 |
| VASP | r2scan+rvv10 | 600 | Tl4Au2 | 24.694 | 9 | −309.58242 | 0.061 | 0.0127 |
| VASP | r2scan+rvv10 (spin) | 500 | Tl4Au2 | 24.694 | 27 | −309.48160 |  | 0.0898 |
| VASP | r2scan+rvv10 | 500 | Tl4Au2 | 24.694 | 27 | −309.48159 |  | 0.0869 |
| VASP | r2scan+rvv10 | 600 | Tl4Au2 | 24.694 | 40 | −309.43702 | 0.441 | 0.0847 |
| VASP | r2scan+rvv10 (spin) | 500 | Zn8Au24 | 16.818 | 6 | −1258.71088 |  | 0.0884 |
| VASP | r2scan+rvv10 | 600 | Zn8Au24 | 16.375 | 6 | −1259.00347 | 0.009 | 0.0092 |
| VASP | r2scan+rvv10 (spin) | 500 | Zn8Au24 | 16.375 | 10 | −1259.09262 |  | 0.0616 |
| VASP | r2scan+rvv10 | 500 | Zn8Au24 | 16.375 | 10 | −1259.09263 |  | 0.0634 |
| VASP | r2scan+rvv10 | 600 | Zn8Au24 | 16.375 | 18 | −1259.03930 | 0.037 | 0.0325 |
| VASP | r2scan+rvv10 (spin) | 500 | Tl2Hg4Au2 | 24.692 | 15 | −399.08031 |  | 0.0841 |
| VASP | r2scan+rvv10 | 600 | Tl2Hg4Au2 | 23.742 | 17 | −399.30824 | 0.020 | 0.0079 |
| VASP | r2scan+rvv10 (spin) | 500 | Tl2Hg4Au2 | 23.742 | 44 | −399.11838 |  | 0.0522 |
| VASP | r2scan+rvv10 | 500 | Tl2Hg4Au2 | 23.742 | 44 | −399.11838 |  | 0.0509 |
| VASP | r2scan+rvv10 | 600 | Tl2Hg4Au2 | 23.742 | 84 | −399.15411 | 0.517 | 0.0647 |
